# The study of a defect in HSE06 for F1-1: Ti2Sn3S7O28

Its self-consistent runs, the preliminary ones and those for corrections included. Energies and band edges depend on the cutoff and k-points, and different programs and functionals share no zero. A gap that is reported also takes in k-points off these meshes
| Program | Functional | Cutoff (eV) | Cell | Å³/atom | k-points | Energy (eV) | Band edges on its mesh (eV) | Pressure (GPa) | Largest force (eV/Å) |
| --- | --- | --- | --- | --- | --- | --- | --- | --- | --- |
| Our DFT code | r2scan+rvv10 | 500 | Ti2Sn3S7O28 | 13.728 | 11 | −45360.82166 | 3.9540 6.2115 | 0.313 | 0.1921 |
| Our DFT code | r2scan+rvv10 | 500 | Ti2Sn3S7O28 | 13.740 | 11 | −45360.82669 | 3.9528 6.1994 | 0.001 | 0.0029 |
| Our DFT code | r2scan+rvv10 | 500 | Ti2Sn3S7O28 | 13.740 | 43 | −45360.82679 | 3.9547 6.1995 | 0.001 | 0.0030 |
| Our DFT code | r2scan (the frozen core as stored) | 500 | Ti2Sn3S7O28 | 13.740 | 11 | −45380.05108 | 3.9604 6.2013 | 0.780 | 0.0912 |
| Our DFT code | r2scan (the frozen core as stored) | 500 | Ti2Sn3S7O28 | 13.740 | 43 | −45380.05118 | 3.9623 6.2014 | 0.780 | 0.0911 |
| Our DFT code | r2scan (the frozen core as stored) | 500 | Ti2Sn3S7O28 | 13.740 | 43 | −45380.05118 | 3.9623 6.2014 |  |  |
| Our DFT code | hse06 (the frozen core as stored) | 500 | Ti2Sn3S7O28 | 13.740 | 8 | −45275.92105 | 3.5382 6.7426 |  |  |
| Our DFT code | r2scan (the frozen core as stored) | 500 | Ti2Sn3S7O28 | 13.740 | 26 | −45380.05110 | 3.9548 6.2019 | 0.780 | 0.0912 |
| VASP | r2scan | 420 | Ti2Sn3S7O28 | 13.740 | 26 | −391.34768 |  | −2.500 | 0.5232 |
| VASP | r2scan+rvv10 | 420 | Ti2Sn3S7O28 | 13.740 | 26 | −383.19820 |  | −3.305 | 0.5698 |
| Our DFT code | r2scan | 500 | Ti2Sn3S7O28 | 13.740 | 11 | −45380.13542 | 3.9643 6.2049 | 0.843 | 0.0723 |
| Our DFT code | r2scan | 500 | Ti2Sn3S7O28 | 13.740 | 43 | −45380.13552 | 3.9661 6.2049 | 0.843 | 0.0723 |
| Our DFT code | r2scan | 500 | Ti2Sn3S7O28 | 13.740 | 11 | −45380.13542 | 3.9643 6.2049 |  |  |
| Our DFT code | r2scan | 500 | Ti2Sn3S7O28 | 13.740 | 16 | −45380.13549 | 3.9585 6.2056 |  |  |

Its other runs
| Program | Run | Functional | Cutoff or basis | Atoms | k-mesh | Charge | Energy (eV) | Levels round the gap (eV) |
| --- | --- | --- | --- | --- | --- | --- | --- | --- |
| VASP | supercell | pbesol | 300 eV | 80 | one point |  | −534.28581 | 1.620 1.746 3.725 3.836 |
| VASP | supercell | pbesol | 300 eV | 79 | one point | +2 | −530.51044 | 1.634 1.788 1.839 3.761 |
| VASP | supercell | pbesol | 300 eV | 79 | one point | +2 | −529.76264 | 1.428 1.604 1.717 3.701 |
| VASP | supercell | pbesol | 300 eV | 79 | one point | +2 | −530.76856 | 1.427 1.548 2.991 3.526 |
| VASP | supercell | pbesol | 300 eV | 79 | one point |  | −526.55214 | 1.581 1.835 3.617 3.838 |
| VASP | supercell | pbesol | 300 eV | 79 | one point | -2 | −518.80951 | 1.793 4.040 4.061 4.104 |
| VASP | supercell | pbesol | 300 eV | 79 | one point | -1 | −522.85937 | 1.806 3.751 3.781 3.846; 1.580 1.811 3.928 3.993 |
| VASP | supercell | pbesol | 300 eV | 79 | one point | -1 | −522.86750 | 1.816 3.730 3.759 3.843; 1.589 1.821 3.921 4.008 |
| VASP | supercell | pbesol | 300 eV | 79 | one point | +1 | −528.66173 | 1.484 1.755 3.679 3.769; 1.377 1.492 2.398 3.685 |
| VASP | supercell | pbesol | 300 eV | 79 | one point | +1 | −528.64673 | 1.456 1.729 3.662 3.764; 1.347 1.463 2.375 3.668 |
| VASP | supercell | pbesol | 300 eV | 79 | one point | +1 | −528.65886 | 1.485 1.750 3.690 3.776; 1.378 1.493 2.396 3.696 |
| VASP | supercell | r2scan+rvv10 | 420 eV | 80 | one point |  | −766.45031 | 1.438 1.569 3.796 3.931 |
| VASP | supercell | r2scan+rvv10 | 420 eV | 79 | one point | +2 | −761.61266 | 1.198 1.364 3.043 3.611 |
| VASP | supercell | r2scan+rvv10 | 420 eV | 79 | one point |  | −757.62079 | 1.405 1.678 3.666 3.924 |
| VASP | supercell | r2scan+rvv10 | 420 eV | 79 | one point | -1 | −754.05578 | 1.676 3.694 3.876 3.957; 1.453 1.683 3.877 3.962 |
| VASP | supercell | r2scan+rvv10 | 420 eV | 79 | one point | +1 | −759.72555 | 1.300 1.454 3.710 3.882; 1.161 1.310 2.729 3.717 |
| VASP | supercell | pbesol | 300 eV | 80 | one point |  | −534.28101 | 1.658 1.782 3.750 3.861 |
| VASP | supercell | hse06 | 420 eV | 79 | one point | +2 | −658.06573 | 0.720 0.936 3.373 4.085 |
| VASP | supercell | hse06 | 420 eV | 80 | one point |  | −664.20768 | 1.011 1.139 4.265 4.391 |
| VASP | supercell | hse06 | 420 eV | 79 | one point | +1 | −656.16983 | 0.860 1.018 4.162 4.349; 0.680 0.869 3.011 4.170 |
| VASP | supercell | hse06 | 420 eV | 79 | one point |  | −654.16492 | 0.972 1.261 4.106 4.373 |
| VASP | supercell | hse06 | 420 eV | 79 | one point | -1 | −650.96961 | 1.247 2.464 4.418 4.485; 1.001 1.258 4.418 4.488 |
